# A search for the first reaction for S267: BaEuZnBr6

Its self-consistent runs, the preliminary ones and those for corrections included. Energies and band edges depend on the cutoff and k-points, and different programs and functionals share no zero
| Program | Functional | Cutoff (eV) | Cell | Å³/atom | k-points | Energy (eV) | Pressure (GPa) | Largest force (eV/Å) |
| --- | --- | --- | --- | --- | --- | --- | --- | --- |
| VASP | r2scan+rvv10 (spin) | 500 | Ba4Br8 | 34.482 | 6 | −244.60674 |  | 0.0300 |
| VASP | r2scan+rvv10 | 600 | Ba4Br8 | 33.642 | 6 | −244.63728 | 0.013 | 0.0061 |
| VASP | r2scan+rvv10 | 600 | Ba4Br8 | 33.642 | 16 | −244.64336 | 0.026 | 0.0075 |
| VASP | r2scan+rvv10 (spin) | 500 | Eu8Br16 | 32.892 | 5 | −575.89400 |  | 0.0351 |
| VASP | r2scan+rvv10 (spin) | 600 | Eu8Br16 | 31.747 | 5 | −576.12667 | 0.029 | 0.0188 |
| VASP | r2scan+rvv10 (spin) | 500 | Eu8Br16 | 31.747 | 5 | −575.94021 |  | 0.0166 |
| VASP | r2scan+rvv10 (spin) | 500 | Eu8Br16 | 31.747 | 5 | −575.97480 |  | 0.0175 |
| VASP | r2scan+rvv10 (spin) | 500 | Eu8Br16 | 31.747 | 5 | −575.94201 |  | 0.0179 |
| VASP | r2scan+rvv10 (spin) | 500 | Eu8Br16 | 31.747 | 5 | −575.94443 |  | 0.0177 |
| VASP | r2scan+rvv10 (spin) | 500 | Eu8Br16 | 31.747 | 5 | −575.94286 |  | 0.0166 |
| VASP | r2scan+rvv10 (spin) | 600 | Eu8Br16 | 31.747 | 12 | −576.12794 | −0.003 | 0.0186 |
| VASP | r2scan+rvv10 (spin) | 500 | Zn16Br32 | 32.265 | 3 | −602.11630 |  | 0.0382 |
| VASP | r2scan+rvv10 | 600 | Zn16Br32 | 28.882 | 3 | −602.57816 | −0.003 | 0.0070 |
| VASP | r2scan+rvv10 | 600 | Zn16Br32 | 28.882 | 5 | −602.65018 | −0.055 | 0.0078 |
| VASP | r2scan+rvv10 (spin) | 500 | Eu4Br8 | 33.642 | 8 | −287.90080 |  | 0.0556 |
| VASP | r2scan+rvv10 (spin) | 600 | Eu4Br8 | 31.947 | 6 | −288.04543 | 0.006 | 0.0074 |
| VASP | r2scan+rvv10 (spin) | 500 | Eu4Br8 | 31.947 | 8 | −287.95705 |  | 0.0110 |
| VASP | r2scan+rvv10 (spin) | 500 | Eu4Br8 | 31.947 | 8 | −287.97253 |  | 0.0063 |
| VASP | r2scan+rvv10 (spin) | 500 | Eu4Br8 | 31.947 | 8 | −287.95736 |  | 0.0059 |
| VASP | r2scan+rvv10 (spin) | 500 | Eu4Br8 | 31.947 | 8 | −287.95658 |  | 0.0110 |
| VASP | r2scan+rvv10 (spin) | 500 | Eu8Br16 | 31.947 | 5 | −575.93609 |  | 0.0099 |
| VASP | r2scan+rvv10 (spin) | 500 | Eu4Br8 | 31.947 | 10 | −287.97307 |  | 0.0067 |
| VASP | r2scan+rvv10 (spin) | 600 | Eu4Br8 | 31.947 | 22 | −288.05189 | −0.028 | 0.0074 |
| VASP | r2scan+rvv10 (spin) | 500 | Ba4Zn4Br16 | 33.444 | 5 | −395.18723 |  | 0.0724 |
| VASP | r2scan+rvv10 | 600 | Ba4Zn4Br16 | 32.466 | 5 | −395.26262 | 0.011 | 0.0147 |
| VASP | r2scan+rvv10 | 600 | Ba4Zn4Br16 | 32.466 | 12 | −395.26318 | 0.044 | 0.0153 |
| VASP | r2scan+rvv10 | 600 | O1H2 | 650.000 | 1 | −15.06425 | −0.002 | 0.0013 |
| VASP | r2scan+rvv10 | 600 | O1H2 | 650.000 | 1 | −15.06426 | −0.002 | 0.0012 |
| VASP | r2scan+rvv10 (spin) | 500 | H24O12 | 7.553 | 6 | −189.25167 |  | 0.1471 |
| VASP | r2scan+rvv10 | 600 | H24O12 | 7.623 | 6 | −189.36404 | 0.038 | 0.0118 |
| VASP | r2scan+rvv10 | 600 | H24O12 | 7.623 | 16 | −189.36341 | −0.243 | 0.0126 |
| VASP | r2scan+rvv10 (spin) | 500 | H24O12 | 7.799 | 6 | −189.14530 |  | 0.1302 |
| VASP | r2scan+rvv10 | 600 | H24O12 | 7.701 | 6 | −189.29031 | 0.011 | 0.0062 |
| VASP | r2scan+rvv10 | 600 | H24O12 | 7.701 | 18 | −189.29003 | −0.193 | 0.0065 |
| VASP | r2scan+rvv10 (spin) | 500 | H8O4 | 6.227 | 12 | −63.04217 |  | 0.1829 |
| VASP | r2scan+rvv10 | 600 | H8O4 | 6.065 | 12 | −63.09342 | 0.128 | 0.0228 |
| VASP | r2scan+rvv10 | 600 | H8O4 | 6.065 | 40 | −63.09315 | −0.150 | 0.0230 |
| VASP | r2scan+rvv10 (spin) | 500 | Eu4H8Br8O4 | 18.619 | 8 | −352.10754 |  | 0.1590 |
| VASP | r2scan+rvv10 (spin) | 600 | Eu4H8Br8O4 | 18.092 | 6 | −352.28587 | −0.018 | 0.0350 |
| VASP | r2scan+rvv10 (spin) | 500 | Eu4H8Br8O4 | 18.092 | 8 | −352.17255 |  | 0.0468 |
| VASP | r2scan+rvv10 (spin) | 500 | Eu4H8Br8O4 | 18.092 | 8 | −352.17853 |  | 0.0474 |
| VASP | r2scan+rvv10 (spin) | 500 | Eu4H8Br8O4 | 18.092 | 8 | −352.17463 |  | 0.0469 |
| VASP | r2scan+rvv10 (spin) | 600 | Eu4H8Br8O4 | 18.092 | 18 | −352.29503 | −0.124 | 0.0335 |
